# Ordering by a cluster expansion and Monte Carlo: Mg3Ga2B4O12

DFT here is VASP in r²SCAN+rVV10.

## The cells

The lattice of Mg3Ga2B4O12 (F3), in its primitive cell (Å, degrees and fractional coordinates), with the shared sites' fillings Mg 0.6, Ga 0.4
P-1; a 3.107, b 7.607, c 8.586, α 77.8, β 81.1, γ 81.2
Mg/Ga 0.500 0.000 0.000
B 0.257 0.507 0.715
B 0.878 0.808 0.294
O 0.308 0.465 0.878
O 0.007 0.858 0.131
O 0.813 0.630 0.357
O 0.253 0.681 0.638
Mg/Ga 0.148 0.682 0.976
B 0.122 0.192 0.706
B 0.743 0.493 0.285
O 0.993 0.142 0.869
O 0.692 0.535 0.122
O 0.747 0.319 0.362
O 0.187 0.370 0.643
Mg/Ga 0.852 0.318 0.024
Mg/Ga 0.697 0.849 0.635
Mg/Ga 0.303 0.151 0.365
O 0.634 0.815 0.872
O 0.366 0.185 0.128
O 0.806 0.934 0.391
O 0.194 0.066 0.609

The last line of VASP's OSZICAR on the fine mesh, in eV for the primitive cell
F3-1, 21 atoms: 1 F= -.18811370E+03 E0= -.18811370E+03  d E =-.118982E-22
O2, 42 atoms: 1 F= -.37609747E+03 E0= -.37609747E+03  d E =-.853027E-26
O3, 42 atoms: 1 F= -.37609430E+03 E0= -.37609430E+03  d E =-.897218E-30
O4, 42 atoms: 1 F= -.37607789E+03 E0= -.37607789E+03  d E =-.712030E-11
F3-7, 63 atoms: 1 F= -.56409603E+03 E0= -.56409603E+03  d E =-.158890E-29
O6, 42 atoms: 1 F= -.37601087E+03 E0= -.37601087E+03  d E =-.341897E-24
O7, 42 atoms: 1 F= -.37599364E+03 E0= -.37599364E+03  d E =-.156721E-20
O8, 42 atoms: 1 F= -.37593934E+03 E0= -.37593934E+03  d E =-.150109E-22
F3-63, 63 atoms: 1 F= -.56390104E+03 E0= -.56390104E+03  d E =-.123251E-29
O10, 42 atoms: 1 F= -.37591625E+03 E0= -.37591625E+03  d E =-.581171E-23
O11, 42 atoms: 1 F= -.37591007E+03 E0= -.37591007E+03  d E =-.226676E-18
O12, 21 atoms: 1 F= -.18789852E+03 E0= -.18789852E+03  d E =-.177620E-29
O13, 42 atoms: 1 F= -.37578891E+03 E0= -.37578891E+03  d E =-.444277E-11
O14, 21 atoms: 1 F= -.18779859E+03 E0= -.18779859E+03  d E =-.428263E-18
O15, 21 atoms: 1 F= -.18763755E+03 E0= -.18763755E+03  d E =-.672897E-30

Orderings in DFT, in meV per atom from the lowest. Those without an earlier name are named O with their rank
| Ordering | Atoms | Space group | Volume (Å³/atom) | Gap in r²SCAN+rVV10 (eV) | DFT | Predicted with it left out |
| --- | --- | --- | --- | --- | --- | --- |
| F3-1 | 21 | P-1 | 9.51 | 4.562 | 0.00 | 2.46 |
| O2 | 42 | P1 | 9.26 | 4.740 | 3.09 | 3.17 |
| O3 | 42 | P1 | 9.26 | 4.792 | 3.17 | 3.09 |
| O4 | 42 | P1 | 9.26 | 4.802 | 3.56 | 2.96 |
| F3-7 | 63 | P1 | 9.28 | 4.797 | 3.89 | 3.79 |
| O6 | 42 | P1 | 9.23 | 4.902 | 5.16 | 5.38 |
| O7 | 42 | P1 | 9.26 | 4.833 | 5.57 | 5.69 |
| O8 | 42 | P1 | 9.22 | 4.969 | 6.86 | 7.15 |
| F3-63 | 63 | P1 | 9.24 | 4.858 | 6.99 | 6.34 |
| O10 | 42 | P1 | 9.24 | 4.829 | 7.41 | 7.81 |
| O11 | 42 | P1 | 9.19 | 4.992 | 7.56 | 7.94 |
| O12 | 21 | P1 | 9.21 | 4.726 | 10.25 | 11.04 |
| O13 | 42 | P1 | 9.18 | 5.000 | 10.44 | 9.74 |
| O14 | 21 | P1 | 9.33 | 4.586 | 15.01 | 17.35 |
| O15 | 21 | P1 | 9.22 | 4.266 | 22.67 | 17.84 |

## The lowest new orderings as DFT relaxed them

O12: a 3.100, b 7.620, c 8.546, α 77.7, β 81.3, γ 81.2
Mg 0.508 0.996 0.001
B 0.248 0.507 0.712
B 0.877 0.805 0.297
O 0.301 0.466 0.873
O 0.012 0.861 0.137
O 0.796 0.630 0.358
O 0.252 0.684 0.630
Mg 0.164 0.683 0.980
B 0.116 0.194 0.709
B 0.736 0.491 0.286
O 0.988 0.149 0.872
O 0.693 0.533 0.120
O 0.738 0.319 0.363
O 0.163 0.373 0.639
Ga 0.864 0.319 0.026
Ga 0.684 0.849 0.638
Mg 0.292 0.151 0.369
O 0.650 0.817 0.860
O 0.371 0.196 0.125
O 0.806 0.928 0.401
O 0.198 0.064 0.615
Energy 10.25 meV per atom.

O14: a 3.084, b 7.605, c 8.720, α 78.1, β 80.9, γ 81.0
Ga 0.492 0.007 1.000
B 0.267 0.509 0.719
B 0.884 0.809 0.294
O 0.308 0.470 0.883
O 0.006 0.856 0.127
O 0.816 0.632 0.354
O 0.269 0.680 0.644
Ga 0.149 0.677 0.982
B 0.123 0.190 0.706
B 0.726 0.496 0.285
O 0.995 0.138 0.871
O 0.675 0.545 0.121
O 0.718 0.324 0.354
O 0.207 0.366 0.651
Mg 0.837 0.320 0.026
Mg 0.718 0.857 0.628
Mg 0.275 0.146 0.364
O 0.630 0.816 0.882
O 0.358 0.176 0.125
O 0.832 0.935 0.384
O 0.173 0.066 0.612
Energy 15.01 meV per atom.

O15: a 3.111, b 7.613, c 8.551, α 77.5, β 80.7, γ 81.0
Ga 0.494 0.000 0.000
B 0.268 0.509 0.717
B 0.868 0.807 0.296
O 0.329 0.459 0.878
O 0.995 0.859 0.133
O 0.817 0.627 0.360
O 0.256 0.682 0.641
Mg 0.153 0.678 0.979
B 0.122 0.197 0.701
B 0.737 0.495 0.284
O 0.999 0.142 0.868
O 0.658 0.535 0.129
O 0.760 0.313 0.364
O 0.196 0.372 0.640
Mg 0.829 0.329 0.014
Mg 0.699 0.849 0.640
Ga 0.321 0.150 0.364
O 0.630 0.827 0.877
O 0.358 0.174 0.134
O 0.788 0.936 0.392
O 0.182 0.074 0.601
Energy 22.67 meV per atom.

## Every temperature

Canonical Monte Carlo (mchammer), cooling 16 boxes of 12×6×4 cells with 1440 shared sites, for about 122 kept sweeps at each temperature. Energies are from the lowest ordering in DFT, and ± is the standard error over the boxes. Vibrations are left out. The random limit has 17.86 meV per atom (± 1.50 over refits, for its height over the lowest ordering's fitted energy), and an entropy of 0.1602 k per atom, from which the rest is integrated. Its error grows on cooling, and can take it below zero
| T (K) | Energy (meV/atom) | Heat capacity (k per shared site) | Entropy (k/atom) | Free energy (meV/atom) |
| --- | --- | --- | --- | --- |
| 40000 | 17.51 ± 0.02 | 0.001 ± 0.000 | 0.1602 | −534.66 |
| 16000 | 16.46 ± 0.02 | 0.005 ± 0.000 | 0.1597 | −203.67 |
| 9000 | 15.21 ± 0.03 | 0.015 ± 0.001 | 0.1584 | −107.64 |
| 6000 | 13.93 ± 0.01 | 0.028 ± 0.001 | 0.1563 | −66.90 |
| 4000 | 12.30 ± 0.02 | 0.048 ± 0.002 | 0.1524 | −40.23 |
| 3000 | 11.00 ± 0.02 | 0.075 ± 0.004 | 0.1480 | −27.26 |
| 2400 | 9.93 ± 0.02 | 0.091 ± 0.005 | 0.1434 | −19.71 |
| 2000 | 8.97 ± 0.01 | 0.111 ± 0.005 | 0.1382 | −14.85 |
| 1700 | 8.17 ± 0.01 | 0.143 ± 0.008 | 0.1332 | −11.34 |
| 1450 | 7.34 ± 0.02 | 0.165 ± 0.008 | 0.1270 | −8.53 |
| 1200 | 6.37 ± 0.01 | 0.213 ± 0.010 | 0.1184 | −5.88 |
| 1050 | 5.60 ± 0.02 | 0.270 ± 0.010 | 0.1105 | −4.39 |
| 900 | 4.75 ± 0.02 | 0.330 ± 0.014 | 0.1003 | −3.03 |
| 780 | 3.90 ± 0.01 | 0.344 ± 0.011 | 0.0885 | −2.05 |
| 759 | 3.76 ± 0.01 | 0.361 ± 0.011 | 0.0863 | −1.89 |
| 729 | 3.52 ± 0.01 | 0.366 ± 0.017 | 0.0827 | −1.67 |
| 700 | 3.27 ± 0.01 | 0.393 ± 0.015 | 0.0785 | −1.47 |
| 680 | 3.10 ± 0.01 | 0.395 ± 0.010 | 0.0756 | −1.34 |
| 642 | 2.80 ± 0.01 | 0.415 ± 0.018 | 0.0704 | −1.10 |
| 613 | 2.51 ± 0.01 | 0.412 ± 0.015 | 0.0651 | −0.93 |
| 600 | 2.39 ± 0.02 | 0.422 ± 0.023 | 0.0627 | −0.86 |
| 583 | 2.22 ± 0.01 | 0.419 ± 0.017 | 0.0595 | −0.77 |
| 554 | 1.96 ± 0.01 | 0.448 ± 0.017 | 0.0541 | −0.62 |
| 520 | 1.64 ± 0.01 | 0.389 ± 0.031 | 0.0471 | −0.48 |
| 496 | 1.40 ± 0.02 | 0.453 ± 0.040 | 0.0418 | −0.38 |
| 467 | 1.13 ± 0.02 | 0.388 ± 0.026 | 0.0351 | −0.29 |
| 450 | 0.98 ± 0.02 | 0.362 ± 0.047 | 0.0315 | −0.24 |
| 390 | 0.61 ± 0.03 | 0.174 ± 0.045 | 0.0211 | −0.10 |
| 340 | 0.35 ± 0.02 | 0.096 ± 0.023 | 0.0130 | −0.03 |
| 300 | 0.23 ± 0.02 | 0.039 ± 0.009 | 0.0083 | 0.01 |
| 260 | 0.15 ± 0.02 | 0.022 ± 0.007 | 0.0051 | 0.03 |
| 225 | 0.10 ± 0.01 | 0.010 ± 0.003 | 0.0026 | 0.05 |
| 195 | 0.06 ± 0.01 | 0.015 ± 0.005 | 0.0005 | 0.05 |
| 170 | 0.03 ± 0.01 | 0.006 ± 0.003 | −0.0011 | 0.05 |
| 145 | 0.02 ± 0.01 | 0.010 ± 0.005 | −0.0021 | 0.05 |
| 125 | 0.01 ± 0.00 | 0.004 ± 0.002 | −0.0030 | 0.04 |
| 105 | 0.01 ± 0.00 | 0.003 ± 0.003 | −0.0034 | 0.04 |
| 90 | 0.01 ± 0.00 | 0.004 ± 0.003 | −0.0035 | 0.03 |
| 75 | 0.00 ± 0.00 | 0.000 ± 0.000 | −0.0043 | 0.03 |
| 62 | 0.00 ± 0.00 | 0.000 ± 0.000 | −0.0043 | 0.02 |
| 50 | 0.00 ± 0.00 | 0.000 ± 0.000 | −0.0043 | 0.02 |
| 40 | 0.00 ± 0.00 | 0.000 ± 0.000 | −0.0043 | 0.01 |

Order of Mg/Ga in those boxes. α is the Warren–Cowley parameter of a shell, with its number of neighbours: negative where unlike neighbours are commoner than by chance. The strongest wave's share of the occupations' variance, and the correlation beyond a quarter of the box along each axis (a root mean square), are near 0 without long-range order. Both leave out the order that comes from each element's preference for kinds of site, which the next table has, so they are also 0 in a crystal that is fully ordered in that way
| T (K) | α at 2.86 Å (0.8) | α at 2.92 Å (0.8) | α at 2.98 Å (0.4) | α at 3.11 Å (2) | α at 3.15 Å (0.4) | Strongest wave | Far along a | Far along b | Far along c |
| --- | --- | --- | --- | --- | --- | --- | --- | --- | --- |
| 40000 | −0.015 | −0.024 | −0.011 | −0.013 | −0.005 | 0.018 | 0.03 | 0.03 | 0.03 |
| 16000 | −0.045 | −0.047 | −0.038 | −0.022 | −0.002 | 0.018 | 0.03 | 0.03 | 0.03 |
| 9000 | −0.069 | −0.069 | −0.054 | −0.038 | 0.006 | 0.018 | 0.03 | 0.03 | 0.03 |
| 6000 | −0.089 | −0.101 | −0.070 | −0.052 | 0.002 | 0.019 | 0.03 | 0.03 | 0.03 |
| 4000 | −0.129 | −0.135 | −0.099 | −0.063 | 0.015 | 0.019 | 0.03 | 0.03 | 0.03 |
| 3000 | −0.162 | −0.182 | −0.114 | −0.058 | 0.021 | 0.019 | 0.03 | 0.03 | 0.03 |
| 2400 | −0.194 | −0.214 | −0.109 | −0.052 | 0.047 | 0.019 | 0.03 | 0.03 | 0.03 |
| 2000 | −0.225 | −0.255 | −0.113 | −0.036 | 0.050 | 0.019 | 0.03 | 0.03 | 0.03 |
| 1700 | −0.259 | −0.298 | −0.102 | −0.017 | 0.062 | 0.019 | 0.03 | 0.03 | 0.03 |
| 1450 | −0.298 | −0.344 | −0.072 | 0.014 | 0.090 | 0.018 | 0.03 | 0.03 | 0.03 |
| 1200 | −0.359 | −0.408 | −0.030 | 0.072 | 0.130 | 0.017 | 0.03 | 0.03 | 0.03 |
| 1050 | −0.416 | −0.463 | 0.026 | 0.124 | 0.162 | 0.017 | 0.02 | 0.03 | 0.02 |
| 900 | −0.479 | −0.534 | 0.093 | 0.196 | 0.208 | 0.016 | 0.02 | 0.02 | 0.02 |
| 780 | −0.564 | −0.616 | 0.196 | 0.295 | 0.280 | 0.014 | 0.02 | 0.02 | 0.02 |
| 759 | −0.580 | −0.627 | 0.215 | 0.313 | 0.290 | 0.014 | 0.02 | 0.02 | 0.02 |
| 729 | −0.604 | −0.652 | 0.247 | 0.342 | 0.317 | 0.013 | 0.02 | 0.02 | 0.02 |
| 700 | −0.633 | −0.679 | 0.284 | 0.379 | 0.347 | 0.013 | 0.02 | 0.02 | 0.02 |
| 680 | −0.654 | −0.697 | 0.314 | 0.404 | 0.368 | 0.012 | 0.02 | 0.02 | 0.02 |
| 642 | −0.688 | −0.730 | 0.362 | 0.449 | 0.408 | 0.012 | 0.02 | 0.02 | 0.02 |
| 613 | −0.724 | −0.761 | 0.416 | 0.495 | 0.450 | 0.011 | 0.02 | 0.02 | 0.02 |
| 600 | −0.741 | −0.774 | 0.434 | 0.515 | 0.468 | 0.010 | 0.02 | 0.02 | 0.02 |
| 583 | −0.761 | −0.793 | 0.466 | 0.542 | 0.495 | 0.010 | 0.01 | 0.02 | 0.02 |
| 554 | −0.797 | −0.824 | 0.519 | 0.589 | 0.542 | 0.009 | 0.01 | 0.01 | 0.01 |
| 520 | −0.840 | −0.863 | 0.587 | 0.648 | 0.602 | 0.008 | 0.01 | 0.01 | 0.01 |
| 496 | −0.875 | −0.892 | 0.639 | 0.695 | 0.650 | 0.007 | 0.01 | 0.01 | 0.01 |
| 467 | −0.917 | −0.928 | 0.705 | 0.752 | 0.712 | 0.006 | 0.01 | 0.01 | 0.01 |
| 450 | −0.936 | −0.947 | 0.739 | 0.781 | 0.743 | 0.005 | 0.01 | 0.01 | 0.01 |
| 390 | −0.989 | −0.992 | 0.826 | 0.855 | 0.826 | 0.003 | 0.01 | 0.01 | 0.01 |
| 340 | −1.029 | −1.030 | 0.897 | 0.915 | 0.897 | 0.002 | 0.00 | 0.00 | 0.00 |
| 300 | −1.048 | −1.048 | 0.933 | 0.944 | 0.931 | 0.001 | 0.00 | 0.00 | 0.00 |
| 260 | −1.060 | −1.060 | 0.954 | 0.962 | 0.953 | 0.001 | 0.00 | 0.00 | 0.00 |
| 225 | −1.068 | −1.068 | 0.969 | 0.975 | 0.969 | 0.000 | 0.00 | 0.00 | 0.00 |
| 195 | −1.074 | −1.075 | 0.982 | 0.986 | 0.982 | 0.000 | 0.00 | 0.00 | 0.00 |
| 170 | −1.078 | −1.078 | 0.989 | 0.991 | 0.989 | 0.000 | 0.00 | 0.00 | 0.00 |
| 145 | −1.080 | −1.080 | 0.994 | 0.995 | 0.994 | 0.000 | 0.00 | 0.00 | 0.00 |
| 125 | −1.082 | −1.082 | 0.997 | 0.998 | 0.997 | 0.000 | 0.00 | 0.00 | 0.00 |
| 105 | −1.082 | −1.082 | 0.998 | 0.998 | 0.998 | 0.000 | 0.00 | 0.00 | 0.00 |
| 90 | −1.082 | −1.082 | 0.998 | 0.999 | 0.998 | 0.000 | 0.00 | 0.00 | 0.00 |
| 75 | −1.083 | −1.083 | 1.000 | 1.000 | 1.000 | 0.000 | 0.00 | 0.00 | 0.00 |
| 62 | −1.083 | −1.083 | 1.000 | 1.000 | 1.000 | 0.000 | 0.00 | 0.00 | 0.00 |
| 50 | −1.083 | −1.083 | 1.000 | 1.000 | 1.000 | 0.000 | 0.00 | 0.00 | 0.00 |
| 40 | −1.083 | −1.083 | 1.000 | 1.000 | 1.000 | 0.000 | 0.00 | 0.00 | 0.00 |

The three sizes side by side, as 6×4×2 / 12×4×4 / 12×6×4 cells, with about 2667 / 236 / 122 kept sweeps at each temperature. A larger box whose energy stays above a smaller one's may have fallen out of equilibrium, and its entropy is then too high
| T (K) | Energy (meV/atom) | Heat capacity (k per shared site) | Strongest wave of Mg/Ga |
| --- | --- | --- | --- |
| 40000 | 17.42 / 17.55 / 17.51 | 0.00 / 0.00 / 0.00 | 0.09 / 0.03 / 0.02 |
| 16000 | 16.30 / 16.42 / 16.46 | 0.01 / 0.01 / 0.01 | 0.08 / 0.03 / 0.02 |
| 9000 | 15.05 / 15.12 / 15.21 | 0.01 / 0.01 / 0.01 | 0.09 / 0.03 / 0.02 |
| 6000 | 13.80 / 13.90 / 13.93 | 0.03 / 0.03 / 0.03 | 0.09 / 0.03 / 0.02 |
| 4000 | 12.23 / 12.35 / 12.30 | 0.05 / 0.05 / 0.05 | 0.09 / 0.03 / 0.02 |
| 3000 | 10.92 / 11.00 / 11.00 | 0.08 / 0.08 / 0.07 | 0.09 / 0.03 / 0.02 |
| 2400 | 9.88 / 9.90 / 9.93 | 0.10 / 0.10 / 0.09 | 0.09 / 0.03 / 0.02 |
| 2000 | 8.96 / 9.02 / 8.97 | 0.12 / 0.12 / 0.11 | 0.09 / 0.03 / 0.02 |
| 1700 | 8.12 / 8.17 / 8.17 | 0.15 / 0.15 / 0.14 | 0.08 / 0.03 / 0.02 |
| 1450 | 7.30 / 7.34 / 7.34 | 0.18 / 0.16 / 0.17 | 0.08 / 0.03 / 0.02 |
| 1200 | 6.31 / 6.35 / 6.37 | 0.22 / 0.22 / 0.21 | 0.08 / 0.03 / 0.02 |
| 1050 | 5.57 / 5.61 / 5.60 | 0.26 / 0.26 / 0.27 | 0.08 / 0.02 / 0.02 |
| 900 | 4.73 / 4.74 / 4.75 | 0.31 / 0.30 / 0.33 | 0.07 / 0.02 / 0.02 |
| 780 | 3.85 / 3.88 / 3.90 | 0.36 / 0.36 / 0.34 | 0.06 / 0.02 / 0.01 |
| 759 | 3.70 / 3.74 / 3.76 | 0.37 / 0.37 / 0.36 | 0.06 / 0.02 / 0.01 |
| 729 | 3.47 / 3.52 / 3.52 | 0.37 / 0.40 / 0.37 | 0.06 / 0.02 / 0.01 |
| 700 | 3.23 / 3.25 / 3.27 | 0.38 / 0.40 / 0.39 | 0.06 / 0.02 / 0.01 |
| 680 | 3.03 / 3.10 / 3.10 | 0.41 / 0.39 / 0.40 | 0.05 / 0.02 / 0.01 |
| 642 | 2.76 / 2.78 / 2.80 | 0.44 / 0.42 / 0.42 | 0.05 / 0.02 / 0.01 |
| 613 | 2.43 / 2.53 / 2.51 | 0.47 / 0.48 / 0.41 | 0.05 / 0.02 / 0.01 |
| 600 | 2.36 / 2.39 / 2.39 | 0.45 / 0.46 / 0.42 | 0.04 / 0.01 / 0.01 |
| 583 | 2.15 / 2.23 / 2.22 | 0.48 / 0.47 / 0.42 | 0.04 / 0.01 / 0.01 |
| 554 | 1.89 / 1.95 / 1.96 | 0.47 / 0.46 / 0.45 | 0.04 / 0.01 / 0.01 |
| 520 | 1.58 / 1.64 / 1.64 | 0.46 / 0.41 / 0.39 | 0.03 / 0.01 / 0.01 |
| 496 | 1.32 / 1.43 / 1.40 | 0.48 / 0.45 / 0.45 | 0.03 / 0.01 / 0.01 |
| 467 | 1.03 / 1.13 / 1.13 | 0.45 / 0.40 / 0.39 | 0.02 / 0.01 / 0.01 |
| 450 | 0.90 / 0.98 / 0.98 | 0.44 / 0.39 / 0.36 | 0.02 / 0.01 / 0.01 |
| 390 | 0.43 / 0.54 / 0.61 | 0.31 / 0.20 / 0.17 | 0.01 / 0.00 / 0.00 |
| 340 | 0.19 / 0.30 / 0.35 | 0.15 / 0.09 / 0.10 | 0.00 / 0.00 / 0.00 |
| 300 | 0.09 / 0.17 / 0.23 | 0.08 / 0.02 / 0.04 | 0.00 / 0.00 / 0.00 |
| 260 | 0.03 / 0.09 / 0.15 | 0.04 / 0.06 / 0.02 | 0.00 / 0.00 / 0.00 |
| 225 | 0.01 / 0.03 / 0.10 | 0.02 / 0.01 / 0.01 | 0.00 / 0.00 / 0.00 |
| 195 | 0.00 / 0.01 / 0.06 | 0.01 / 0.01 / 0.02 | 0.00 / 0.00 / 0.00 |
| 170 | 0.00 / 0.00 / 0.03 | 0.00 / 0.00 / 0.01 | 0.00 / 0.00 / 0.00 |
| 145 | 0.00 / 0.00 / 0.02 | 0.00 / 0.00 / 0.01 | 0.00 / 0.00 / 0.00 |
| 125 | 0.00 / 0.00 / 0.01 | 0.00 / 0.00 / 0.00 | 0.00 / 0.00 / 0.00 |
| 105 | 0.00 / 0.00 / 0.01 | 0.00 / 0.00 / 0.00 | 0.00 / 0.00 / 0.00 |
| 90 | 0.00 / 0.00 / 0.01 | 0.00 / 0.00 / 0.00 | 0.00 / 0.00 / 0.00 |
| 75 | 0.00 / 0.00 / 0.00 | 0.00 / 0.00 / 0.00 | 0.00 / 0.00 / 0.00 |
| 62 | 0.00 / 0.00 / 0.00 | 0.00 / 0.00 / 0.00 | 0.00 / 0.00 / 0.00 |
| 50 | 0.00 / 0.00 / 0.00 | 0.00 / 0.00 / 0.00 | 0.00 / 0.00 / 0.00 |
| 40 | 0.00 / 0.00 / 0.00 | 0.00 / 0.00 / 0.00 | 0.00 / 0.00 / 0.00 |
